# Charges and bonding: In2Ni3Si3, polymorph S26

Calculated with VASP (r²SCAN+rVV10 and r²SCAN).

The nominal charges in In2Ni3Si3 are In +3, Ni +2 and Si -4.

Charges and bonding of In2Ni3Si3 in polymorph S26
Structure: S26 (P1), 64 atoms
Method: Bader basins of the density in r²SCAN with rVV10, by critic2

Bader charges (e) and basin volumes (Å³), as each element's mean (± is the change with lighter settings, and at least 0.01)
In: +0.18 ± 0.01, nominal charge +3, volume 23.7, sites from -0.01 to +0.37
Si: +0.39 ± 0.04, nominal charge -4, volume 13.0, sites from +0.09 to +0.59
Ni: -0.51 ± 0.03, nominal charge +2, volume 12.1, sites from -0.61 to -0.34
Nominal charges are assumed with the formula, for every polymorph alike, and need not be this structure's oxidation states

Hirshfeld charges (e), as each element's mean
In +0.08, Si +0.05, Ni -0.11

Least density on the line between neighbours (e/Å³), as a mean, with their mean distance and the ELF there
Si–Ni: 0.44 at 2.37 Å, ELF 0.56
Si–Si: 0.38 at 2.58 Å, ELF 0.70
Ni–Ni: 0.34 at 2.50 Å, ELF 0.26
In–Si: 0.26 at 2.86 Å, ELF 0.46
In–Ni: 0.25 at 2.78 Å, ELF 0.27
In–In: 0.16 at 3.24 Å, ELF 0.32
Only the outer shell of Si counts in this ELF, which raises it beside that element even where a bond is ionic. A high value there doesn't show covalent bonding.

Range of the smooth density's electrostatic energy at the nuclei, among each element's sites (eV; not core levels: no exchange, correlation or one-centre terms)
In 0.40, Si 0.50, Ni 0.54

Wall time and hardware
Rough PBE steps, only to start the orbitals (for the charges), in VASP at 600 eV, 64 atoms of S26 (P1), 32 k-points, 428 bands: 8030 s on 16 CPU cores (AMD EPYC)
r²SCAN+rVV10, self-consistent (for the charges), in VASP at 600 eV, 64 atoms of S26 (P1), 32 k-points, 428 bands: 15783 s on 16 CPU cores (AMD EPYC)
r²SCAN+rVV10, ELF of converged orbitals (for the charges), in VASP at 600 eV, 64 atoms of S26 (P1), 32 k-points, 428 bands: 90 s on 16 CPU cores (AMD EPYC)
Rough PBE steps, only to start the orbitals (for the charges' error bars), in VASP at 500 eV, 64 atoms of S26 (P1), 16 k-points, 428 bands: 3244 s on 16 CPU cores (Intel(R) Xeon(R) Processor)
r²SCAN, self-consistent (for the charges' error bars), in VASP at 500 eV, 64 atoms of S26 (P1), 16 k-points, 428 bands: 4444 s on 16 CPU cores (Intel(R) Xeon(R) Processor)
Bader basins in critic2, 64 atoms of S26 (P1), grid 64×80×960: 22.6 s with 16 CPU threads (AMD EPYC)
Hirshfeld charges in critic2, 64 atoms of S26 (P1), grid 64×80×960: 58.2 s with 16 CPU threads (AMD EPYC)
